# A pull to the peak of the stress for S6: CoSn4S2N2O12

Its self-consistent runs, the preliminary ones and those for corrections included. Energies and band edges depend on the cutoff and k-points, and different programs and functionals share no zero. A gap that is reported also takes in k-points off these meshes
| Program | Functional | Cutoff (eV) | Cell | Å³/atom | k-points | Energy (eV) | Band edges on its mesh (eV) | Pressure (GPa) | Largest force (eV/Å) |
| --- | --- | --- | --- | --- | --- | --- | --- | --- | --- |
| Our DFT code | r2scan+rvv10 (spin) | 500 | Co2Sn8N4S4O24 | 14.040 | 10 | −77348.24710 | 6.5031 7.0710 | −0.245 | 0.4886 |
| Our DFT code | r2scan+rvv10 (spin) | 500 | Co2Sn8N4S4O24 | 13.994 | 20 | −77348.26082 | 6.5779 7.1192 | 0.001 | 0.0031 |
| Our DFT code | r2scan+rvv10 (spin) | 500 | Co2Sn8N4S4O24 | 13.994 | 52 | −77348.26081 | 6.5779 7.1192 | 0.001 | 0.0030 |
| Our DFT code | r2scan+rvv10 (spin) | 500 | Co2Sn8N4S4O24 | 13.994 | 38 | −77348.26080 | 6.5779 7.1192 | 0.001 | 0.0031 |
| Our DFT code | r2scan+rvv10 (spin) | 500 | Co2Sn8N4S4O24 | 14.055 | 32 | −77348.25417 | 6.5351 7.0680 | 0.186 | 0.0013 |
| Our DFT code | r2scan+rvv10 (spin) | 500 | Co2Sn8N4S4O24 | 14.196 | 32 | −77348.24619 | 6.3945 6.9244 | −0.237 | 0.0017 |
| Our DFT code | r2scan+rvv10 (spin) | 500 | Co2Sn8N4S4O24 | 14.196 | 32 | −77348.23894 | 6.3807 6.8942 | −0.535 | 0.0018 |
| Our DFT code | r2scan+rvv10 (spin) | 500 | Co2Sn8N4S4O24 | 14.054 | 32 | −77348.23096 | 6.5452 7.0807 | 0.322 | 0.0018 |
| Our DFT code | r2scan+rvv10 (spin) | 500 | Co2Sn8N4S4O24 | 14.054 | 32 | −77348.25328 | 6.5374 7.0694 | 0.193 | 0.0012 |
| Our DFT code | r2scan+rvv10 (spin) | 500 | Co2Sn8N4S4O24 | 14.054 | 32 | −77348.25155 | 6.5385 7.0703 | 0.208 | 0.0016 |
| Our DFT code | r2scan+rvv10 (spin) | 500 | Co2Sn8N4S4O24 | 14.113 | 32 | −77348.25713 | 6.4731 7.0012 | −0.068 | 0.0011 |
| Our DFT code | r2scan+rvv10 (spin) | 500 | Co2Sn8N4S4O24 | 14.112 | 32 | −77348.25712 | 6.4739 7.0020 | −0.064 | 0.0022 |
| Our DFT code | r2scan+rvv10 (spin) | 500 | Co2Sn8N4S4O24 | 14.464 | 32 | −77348.21198 | 6.1762 6.6744 | −0.127 | 0.0009 |
| Our DFT code | r2scan+rvv10 (spin) | 500 | Co2Sn8N4S4O24 | 14.488 | 32 | −77348.21223 | 6.1524 6.6499 | −0.206 | 0.0019 |
| Our DFT code | r2scan+rvv10 (spin) | 500 | Co2Sn8N4S4O24 | 14.488 | 32 | −77348.21227 | 6.1530 6.6517 | −0.193 | 0.0022 |
| Our DFT code | r2scan+rvv10 (spin) | 500 | Co2Sn8N4S4O24 | 14.487 | 32 | −77348.21228 | 6.1542 6.6528 | −0.191 | 0.0017 |
| Our DFT code | r2scan+rvv10 (spin) | 500 | Co2Sn8N4S4O24 | 14.982 | 32 | −77348.11534 | 5.7485 6.2358 | −0.058 | 0.0010 |
| Our DFT code | r2scan+rvv10 (spin) | 500 | Co2Sn8N4S4O24 | 15.036 | 32 | −77348.11720 | 5.6971 6.1903 | −0.176 | 0.0021 |
| Our DFT code | r2scan+rvv10 (spin) | 500 | Co2Sn8N4S4O24 | 15.045 | 32 | −77348.11729 | 5.6876 6.1821 | −0.198 | 0.0010 |
| Our DFT code | r2scan+rvv10 (spin) | 500 | Co2Sn8N4S4O24 | 15.045 | 32 | −77348.11733 | 5.6867 6.1815 | −0.198 | 0.0024 |
| Our DFT code | r2scan+rvv10 (spin) | 500 | Co2Sn8N4S4O24 | 15.045 | 32 | −77348.11738 | 5.6861 6.1813 | −0.203 | 0.0013 |
| Our DFT code | r2scan+rvv10 (spin) | 500 | Co2Sn8N4S4O24 | 15.043 | 32 | −77348.11740 | 5.6876 6.1831 | −0.198 | 0.0016 |
| Our DFT code | r2scan+rvv10 (spin) | 500 | Co2Sn8N4S4O24 | 15.040 | 32 | −77348.11741 | 5.6899 6.1852 | −0.193 | 0.0017 |
| Our DFT code | r2scan+rvv10 (spin) | 500 | Co2Sn8N4S4O24 | 15.032 | 32 | −77348.11742 | 5.6968 6.1918 | −0.177 | 0.0012 |
| Our DFT code | r2scan+rvv10 (spin) | 500 | Co2Sn8N4S4O24 | 15.035 | 32 | −77348.11743 | 5.6937 6.1889 | −0.185 | 0.0018 |
| Our DFT code | r2scan+rvv10 (spin) | 500 | Co2Sn8N4S4O24 | 15.039 | 32 | −77348.11745 | 5.6881 6.1842 | −0.202 | 0.0008 |
| Our DFT code | r2scan+rvv10 (spin) | 500 | Co2Sn8N4S4O24 | 15.037 | 32 | −77348.11745 | 5.6906 6.1869 | −0.193 | 0.0023 |
| Our DFT code | r2scan+rvv10 (spin) | 500 | Co2Sn8N4S4O24 | 15.584 | 32 | −77348.05903 | 5.2537 5.7698 | −0.014 | 0.0008 |
| Our DFT code | r2scan+rvv10 (spin) | 500 | Co2Sn8N4S4O24 | 15.605 | 32 | −77348.06050 | 5.2328 5.7500 | −0.106 | 0.0013 |
| Our DFT code | r2scan+rvv10 (spin) | 500 | Co2Sn8N4S4O24 | 15.592 | 32 | −77348.06125 | 5.2408 5.7582 | −0.122 | 0.0010 |
| Our DFT code | r2scan+rvv10 (spin) | 500 | Co2Sn8N4S4O24 | 15.539 | 32 | −77348.06305 | 5.2806 5.7979 | −0.115 | 0.0007 |
| Our DFT code | r2scan+rvv10 (spin) | 500 | Co2Sn8N4S4O24 | 15.457 | 32 | −77348.07054 | 5.3579 5.8723 | −0.186 | 0.2622 |
| Our DFT code | r2scan+rvv10 (spin) | 500 | Co2Sn8N4S4O24 | 15.457 | 32 | −77348.07322 | 5.3640 5.8735 | −0.203 | 0.0012 |
| Our DFT code | r2scan+rvv10 (spin) | 500 | Co2Sn8N4S4O24 | 15.363 | 32 | −77348.08363 | 5.4304 5.9389 | −0.250 | 0.0011 |
| Our DFT code | r2scan+rvv10 (spin) | 500 | Co2Sn8N4S4O24 | 15.256 | 32 | −77348.09632 | 5.5057 6.0134 | −0.319 | 0.0009 |
| Our DFT code | r2scan+rvv10 (spin) | 500 | Co2Sn8N4S4O24 | 15.112 | 32 | −77348.11059 | 5.6136 6.1205 | −0.342 | 0.0013 |
| Our DFT code | r2scan+rvv10 (spin) | 500 | Co2Sn8N4S4O24 | 14.962 | 32 | −77348.12018 | 5.7337 6.2440 | −0.221 | 0.0013 |
| Our DFT code | r2scan+rvv10 (spin) | 500 | Co2Sn8N4S4O24 | 14.964 | 32 | −77348.11954 | 5.7369 6.2434 | −0.167 | 0.0008 |
| Our DFT code | r2scan+rvv10 (spin) | 500 | Co2Sn8N4S4O24 | 14.921 | 32 | −77348.12083 | 5.7717 6.2799 | −0.131 | 0.0017 |
| Our DFT code | r2scan+rvv10 (spin) | 500 | Co2Sn8N4S4O24 | 14.923 | 32 | −77348.12115 | 5.7686 6.2776 | −0.150 | 0.0019 |
| Our DFT code | r2scan+rvv10 (spin) | 500 | Co2Sn8N4S4O24 | 14.934 | 32 | −77348.12094 | 5.7588 6.2675 | −0.165 | 0.0017 |
| Our DFT code | r2scan+rvv10 (spin) | 500 | Co2Sn8N4S4O24 | 14.300 | 32 | −77348.23991 | 6.3117 6.8227 | −0.154 | 0.0019 |
| Our DFT code | r2scan+rvv10 (spin) | 500 | Co2Sn8N4S4O24 | 14.295 | 32 | −77348.23991 | 6.3160 6.8279 | −0.137 | 0.0017 |
| Our DFT code | r2scan+rvv10 (spin) | 500 | Co2Sn8N4S4O24 | 14.296 | 32 | −77348.23991 | 6.3159 6.8274 | −0.140 | 0.0013 |
| Our DFT code | r2scan+rvv10 (spin) | 500 | Co2Sn8N4S4O24 | 14.762 | 32 | −77348.16518 | 5.9214 6.4107 | −0.260 | 0.0013 |
| Our DFT code | r2scan+rvv10 (spin) | 500 | Co2Sn8N4S4O24 | 14.751 | 32 | −77348.16541 | 5.9336 6.4209 | −0.232 | 0.0012 |
| Our DFT code | r2scan+rvv10 (spin) | 500 | Co2Sn8N4S4O24 | 14.748 | 32 | −77348.16546 | 5.9376 6.4244 | −0.218 | 0.0019 |
| Our DFT code | r2scan+rvv10 (spin) | 500 | Co2Sn8N4S4O24 | 14.751 | 32 | −77348.16552 | 5.9359 6.4227 | −0.219 | 0.0022 |
| Our DFT code | r2scan+rvv10 (spin) | 500 | Co2Sn8N4S4O24 | 14.753 | 32 | −77348.16554 | 5.9339 6.4206 | −0.222 | 0.0020 |
| Our DFT code | r2scan+rvv10 (spin) | 500 | Co2Sn8N4S4O24 | 14.755 | 32 | −77348.16555 | 5.9319 6.4193 | −0.226 | 0.0016 |
| Our DFT code | r2scan+rvv10 (spin) | 500 | Co2Sn8N4S4O24 | 14.621 | 32 | −77348.18987 | 6.0424 6.5343 | −0.218 | 0.0022 |
| Our DFT code | r2scan+rvv10 (spin) | 500 | Co2Sn8N4S4O24 | 14.619 | 32 | −77348.18988 | 6.0442 6.5361 | −0.213 | 0.0021 |
| Our DFT code | r2scan+rvv10 (spin) | 500 | Co2Sn8N4S4O24 | 14.896 | 32 | −77348.14041 | 5.8112 6.2997 | −0.234 | 0.0016 |
| Our DFT code | r2scan+rvv10 (spin) | 500 | Co2Sn8N4S4O24 | 14.899 | 32 | −77348.14050 | 5.8099 6.2976 | −0.238 | 0.0024 |
| Our DFT code | r2scan+rvv10 (spin) | 500 | Co2Sn8N4S4O24 | 14.898 | 32 | −77348.14058 | 5.8141 6.3009 | −0.226 | 0.0017 |
| Our DFT code | r2scan+rvv10 (spin) | 500 | Co2Sn8N4S4O24 | 14.897 | 32 | −77348.14061 | 5.8140 6.3008 | −0.226 | 0.0010 |

Further known sources of error: the choice of spin order or orbital filling.
